# Powder patterns and thermal motion: Ce3Tl2Zn2O9, polymorph S27

DFT here is VASP in r²SCAN+rVV10.

The nominal charges in Ce3Tl2Zn2O9 are Ce +4, Tl +1, Zn +2 and O -2.

Conventional cell of polymorph S27 in DFT, without thermal expansion
| Space group | a (Å) | b | c | α (°) | β | γ |
| --- | --- | --- | --- | --- | --- | --- |
| P1 | 7.707 | 7.780 | 16.554 | 83.5 | 79.7 | 89.9 |

Its highest X-ray peaks from 2θ = 3.1° to 70°, simulated for a wavelength of 1.5406 Å and lines 0.12° wide, each given by the reflection that adds the most at its top, and how far the learned potential's own cell would shift that
| h k l | d (Å) | 2θ (°) | Peak's height (highest = 100) | Shift in 2θ (°) |
| --- | --- | --- | --- | --- |
| 2 0 4 | 3.054 | 29.22 | 100 | −0.03 |
| 0 2 −3 | 2.982 | 29.94 | 83 | 0.11 |
| 0 2 4 | 2.970 | 30.06 | 75 | 0.04 |
| 2 0 −3 | 2.867 | 31.17 | 51 | 0.10 |
| 2 −2 0 | 2.731 | 32.76 | 74 | 0.21 |
| 2 −4 3 | 1.641 | 55.99 | 32 | 0.34 |

Limits and warnings
Texture, absorption, anomalous scattering and diffuse scattering are left out.
No thermal factors or expansion could be calculated for S27, since too many of its interpolated phonons in the learned potential are imaginary.
